# Fermi surface and conduction: Fr5Hg, polymorph S6

Fr5Hg is treated as an alloy, with no charges.

The Fermi surface of state S22, which stands for 100% of the polymorph at 300 K (VASP, r²SCAN without spin polarisation or U; no spin–orbit coupling; BoltzTraP2; directions are Cartesian; ± is the change on a mesh twice as coarse)
| Quantity at 300 K | Value |
| --- | --- |
| Bands that are partly filled | 14 |
| The widest one's width (eV) | 1.50 |
| States per eV and atom | 0.985 ± 0.002 |
| Mean σ/τ (10¹⁹ S/(m s)) | 6.1 ± 2.2 |
| Unscreened plasma energy along (−0.01, −0.21, 0.98) (eV) | 1.5 ± 0.6 |
| Unscreened plasma energy along (0.07, 0.97, 0.21) (eV) | 1.6 ± 0.5 |
| Unscreened plasma energy along (1.00, −0.07, 0.00) (eV) | 2.08 ± 0.17 |
| Root mean square speed (10⁶ m/s) | 0.33 |
| Resistivity times free path, for grains side by side (10⁻¹⁶ Ω m²) | 61 ± 16 |
| Seebeck coefficient with one time between collisions (μV/K) | +15 ± 9 |

Conditions
Two bands touch within 0.1 eV of the Fermi level. The Fourier series rounds that crossing, which tends to make the density of states too high and the speeds too low. Spin–orbit coupling, which is strong on Hg and Fr, may split bands and reshape the sheets.

Wall time and hardware
VASP, r²SCAN, the density and the bands on the dense mesh, with their sums; 24 atoms; 6125 s on 60 CPUs (AMD EPYC)
